# HSE06 under pressure for F1-1: Ce2CuSi3S9F

Its self-consistent runs, the preliminary ones and those for corrections included. Energies and band edges depend on the cutoff and k-points, and different programs and functionals share no zero. A gap that is reported also takes in k-points off these meshes
| Program | Functional | Cutoff (eV) | Cell | Å³/atom | k-points | Energy (eV) | Band edges on its mesh (eV) | Pressure (GPa) | Largest force (eV/Å) |
| --- | --- | --- | --- | --- | --- | --- | --- | --- | --- |
| Our DFT code | r2scan+rvv10 (spin) | 500 | Ce4Cu2Si6S18F2 | 22.255 | 22 | −61394.81901 | 6.5879 7.5479 | −0.029 | 0.0027 |
| Our DFT code | r2scan+rvv10 (spin) | 500 | Ce4Cu2Si6S18F2 | 22.479 | 22 | −61394.80258 | 6.4306 7.3998 | −0.436 | 0.0010 |
| Our DFT code | r2scan+rvv10 (spin) | 500 | Ce4Cu2Si6S18F2 | 22.479 | 22 | −61394.80998 | 6.4471 7.4117 | −0.346 | 0.0023 |
| Our DFT code | r2scan+rvv10 (spin) | 500 | Ce4Cu2Si6S18F2 | 22.479 | 22 | −61394.80470 | 6.4476 7.4232 | −0.326 | 0.0029 |
| Our DFT code | r2scan+rvv10 (spin) | 500 | Ce4Cu2Si6S18F2 | 22.255 | 22 | −61394.80993 | 6.5801 7.6026 | −0.028 | 0.0008 |
| Our DFT code | r2scan+rvv10 (spin) | 500 | Ce4Cu2Si6S18F2 | 21.815 | 22 | −61394.78996 | 6.8826 7.8213 | 0.707 | 0.0018 |
| Our DFT code | r2scan+rvv10 (spin) | 500 | Ce4Cu2Si6S18F2 | 22.705 | 22 | −61394.78780 | 6.3015 7.3463 | −0.633 | 0.0024 |
| Our DFT code | r2scan+rvv10 (spin) | 500 | Ce4Cu2Si6S18F2 | 21.815 | 22 | −61394.78942 | 6.8833 7.8657 | 0.711 | 0.0018 |
| Our DFT code | r2scan+rvv10 (spin) | 500 | Ce4Cu2Si6S18F2 | 22.705 | 22 | −61394.78775 | 6.3012 7.3453 | −0.636 | 0.0028 |
| Our DFT code | pbe (U, spin) | 500 | Ce4Cu2Si6S18F2 | 22.255 | 3 | −61251.98675 | 5.8482 8.2963 | 2.764 | 0.5115 |
| Our DFT code | pbe (U, spin) | 420 | Ce4Cu2Si6S18F2 | 22.255 | 3 | −61251.96612 | 5.8485 8.2963 |  |  |
| Our DFT code | pbe (U, spin) | 500 | Ce4Cu2Si6S18F2 | 22.255 | 3 | −61251.98675 | 5.8482 8.2962 | 2.764 | 0.5116 |
| Our DFT code | hse06 (U for its start only, spin) | 500 | Ce4Cu2Si6S18F2 | 22.255 | 4 | −61283.06137 | 5.4751 8.6520 |  |  |
| Our DFT code | r2scan+rvv10 (spin) | 500 | Ce4Cu2Si6S18F2 | 21.815 | 22 | −61394.78942 | 6.8834 7.8657 |  |  |
| Our DFT code | r2scan+rvv10 (spin) | 500 | Ce4Cu2Si6S18F2 | 22.255 | 22 | −61394.81901 | 6.5879 7.5479 |  |  |
| Our DFT code | r2scan+rvv10 (spin) | 500 | Ce4Cu2Si6S18F2 | 22.705 | 22 | −61394.78775 | 6.3012 7.3453 |  |  |
| Our DFT code | hse06 (U for its start only, spin) | 500 | Ce4Cu2Si6S18F2 | 21.815 | 4 | −61282.92130 | 5.7296 8.9189 |  |  |
| Our DFT code | hse06 (U for its start only, spin) | 500 | Ce4Cu2Si6S18F2 | 22.255 | 4 | −61283.06175 | 5.4776 8.6546 |  |  |
| Our DFT code | hse06 (U for its start only, spin) | 500 | Ce4Cu2Si6S18F2 | 22.705 | 4 | −61283.14899 | 5.2374 8.3940 |  |  |
